# The study of a defect in HSE06 for F1-1: Y3Ga5B8O24

Its self-consistent runs, the preliminary ones and those for corrections included. Energies and band edges depend on the cutoff and k-points, and different programs and functionals share no zero. A gap that is reported also takes in k-points off these meshes
| Program | Functional | Cutoff (eV) | Cell | Å³/atom | k-points | Energy (eV) | Band edges on its mesh (eV) | Pressure (GPa) | Largest force (eV/Å) |
| --- | --- | --- | --- | --- | --- | --- | --- | --- | --- |
| Our DFT code | r2scan+rvv10 | 500 | Y3Ga5B8O24 | 9.689 | 16 | −45457.56955 | 6.8926 12.0038 | −0.294 | 0.1043 |
| Our DFT code | r2scan+rvv10 | 500 | Y3Ga5B8O24 | 9.667 | 16 | −45457.57289 | 6.9215 12.0773 | 0.001 | 0.0012 |
| Our DFT code | r2scan+rvv10 | 500 | Y3Ga5B8O24 | 9.667 | 50 | −45457.57295 | 6.9688 12.0773 | 0.001 | 0.0012 |
| Our DFT code | r2scan (the frozen core as stored) | 500 | Y3Ga5B8O24 | 9.667 | 16 | −45474.91406 | 6.9293 12.1171 | 1.142 | 0.0646 |
| Our DFT code | r2scan (the frozen core as stored) | 500 | Y3Ga5B8O24 | 9.667 | 50 | −45474.91411 | 6.9764 12.1171 | 1.142 | 0.0646 |
| Our DFT code | r2scan (the frozen core as stored) | 500 | Y3Ga5B8O24 | 9.667 | 50 | −45474.91411 | 6.9764 12.1171 |  |  |
| Our DFT code | hse06 (the frozen core as stored) | 500 | Y3Ga5B8O24 | 9.667 | 10 | −45374.77962 | 6.0925 12.4545 |  |  |
| Our DFT code | r2scan (the frozen core as stored) | 500 | Y3Ga5B8O24 | 9.667 | 26 | −45474.91409 | 6.9764 12.1171 | 1.142 | 0.0646 |
| VASP | r2scan | 420 | Y3Ga5B8O24 | 9.667 | 26 | −429.15456 |  | −1.055 | 0.0722 |
| VASP | r2scan+rvv10 | 420 | Y3Ga5B8O24 | 9.667 | 26 | −422.27168 |  | −2.301 | 0.0777 |
| Our DFT code | r2scan | 500 | Y3Ga5B8O24 | 9.667 | 16 | −45474.85726 | 6.9333 12.1215 | 1.248 | 0.0532 |
| Our DFT code | r2scan | 500 | Y3Ga5B8O24 | 9.667 | 50 | −45474.85732 | 6.9805 12.1215 | 1.248 | 0.0532 |
| Our DFT code | r2scan | 500 | Y3Ga5B8O24 | 9.667 | 16 | −45474.85726 | 6.9333 12.1215 |  |  |

Its other runs
| Program | Run | Functional | Cutoff or basis | Atoms | k-mesh | Charge | Energy (eV) | Levels round the gap (eV) |
| --- | --- | --- | --- | --- | --- | --- | --- | --- |
| VASP | supercell | pbesol | 420 eV | 80 | one point |  | −641.89457 | 1.908 2.008 6.720 7.401 |
| VASP | supercell | pbesol | 420 eV | 80 | one point |  | −633.22230 | 1.837 1.902 6.532 6.676 |
| VASP | supercell | pbesol | 420 eV | 80 | one point |  | −632.98799 | 1.833 1.923 6.286 6.531 |
| VASP | supercell | pbesol | 420 eV | 80 | one point |  | −633.85977 | 1.835 1.931 6.418 7.196 |
| VASP | supercell | pbesol | 420 eV | 80 | one point | +2 | −637.58201 | 1.722 1.756 1.808 6.462 |
| VASP | supercell | pbesol | 420 eV | 80 | one point | +2 | −637.58150 | 1.723 1.757 1.808 6.464 |
| VASP | supercell | pbesol | 420 eV | 80 | one point | +2 | −637.57754 | 1.721 1.755 1.807 6.465 |
| VASP | supercell | pbesol | 420 eV | 80 | one point | -2 | −621.39995 | 1.984 5.667 6.700 7.314 |
| VASP | supercell | pbesol | 420 eV | 80 | one point | -2 | −621.39891 | 1.988 5.667 6.702 7.314 |
| VASP | supercell | pbesol | 420 eV | 80 | one point | -2 | −621.39843 | 1.985 5.633 6.692 7.314 |
| VASP | supercell | pbesol | 420 eV | 80 | one point | -2 | −621.39777 | 1.986 5.633 6.698 7.313 |
| VASP | supercell | pbesol | 420 eV | 80 | one point | -2 | −621.40007 | 1.985 5.633 6.697 7.315 |
| VASP | supercell | pbesol | 420 eV | 80 | one point | -1 | −627.51044 | 1.899 6.256 7.155 7.193; 1.814 1.906 6.341 7.227 |
| VASP | supercell | pbesol | 420 eV | 80 | one point | -1 | −627.51307 | 1.894 6.265 7.165 7.195; 1.813 1.901 6.349 7.227 |
| VASP | supercell | pbesol | 420 eV | 80 | one point | -1 | −627.51273 | 1.897 6.268 7.168 7.197; 1.814 1.904 6.352 7.229 |
| VASP | supercell | pbesol | 420 eV | 80 | one point | +1 | −635.77318 | 1.769 1.810 6.446 7.201; 1.786 1.821 1.897 6.452 |
| VASP | supercell | pbesol | 420 eV | 80 | one point | +1 | −635.77487 | 1.766 1.815 6.446 7.202; 1.789 1.824 1.907 6.452 |
| VASP | supercell | r2scan+rvv10 | 420 eV | 80 | one point |  | −844.53360 | 2.312 2.395 7.933 8.602 |
| VASP | supercell | r2scan+rvv10 | 420 eV | 80 | one point |  | −830.42412 | 2.289 2.374 7.696 8.457 |
| VASP | supercell | r2scan+rvv10 | 420 eV | 80 | one point | -2 | −816.09870 | 2.517 6.287 7.941 8.416 |
| VASP | supercell | r2scan+rvv10 | 420 eV | 80 | one point | -1 | −822.85347 | 2.350 7.425 8.243 8.441; 2.283 2.358 7.610 8.464 |
| VASP | neutral supercell distorted for a carrier | pbesol | 420 eV | 80 | one point |  | −632.72818 | 2.173 3.422 6.519 7.140 |
| VASP | neutral supercell distorted for a carrier | pbesol | 420 eV | 80 | one point |  | −632.73945 | 2.174 3.409 6.524 7.139 |
| VASP | neutral supercell distorted for a carrier | r2scan+rvv10 | 420 eV | 80 | one point |  | −829.25070 | 2.745 3.989 7.793 8.369 |
| VASP | supercell | pbesol | 420 eV | 80 | one point |  | −633.85934 | 1.838 1.933 6.420 7.196 |
| VASP | supercell | hse06 | 420 eV | 80 | one point |  | −733.62735 | 1.413 1.498 8.075 8.831 |
| VASP | supercell | hse06 | 420 eV | 80 | one point | -1 | −725.90013 | 1.473 7.433 8.567 8.796; 1.411 1.482 7.981 8.872 |
| VASP | supercell | hse06 | 420 eV | 80 | one point |  | −742.74014 | 1.438 1.520 8.316 8.979 |
| VASP | supercell | hse06 | 420 eV | 80 | one point | -2 | −719.49749 | 1.653 5.960 8.307 8.822 |
| VASP | supercell | hse06 | 420 eV | 80 | one point | +1 | −735.68915 | 1.421 1.486 8.082 8.803; 1.427 1.490 3.309 8.103 |
